# The insertion of one atom for F1-1: Ti2Si3Se9O

Its self-consistent runs, the preliminary ones and those for corrections included. Energies and band edges depend on the cutoff and k-points, and different programs and functionals share no zero
| Program | Functional | Cutoff (eV) | Cell | Å³/atom | k-points | Energy (eV) | Pressure (GPa) | Largest force (eV/Å) |
| --- | --- | --- | --- | --- | --- | --- | --- | --- |
| VASP | r2scan+rvv10 | 600 | Ti4Si6O2Se18Li1 | 23.476 | 9 | −413.90194 | −0.084 | 0.3958 |
| VASP | r2scan+rvv10 (spin) | 600 | Ti4Si6O2Se18Li1 | 23.476 | 9 | −413.97029 | −0.005 | 0.2951 |
| VASP | r2scan+rvv10 (spin) | 600 | Ti4Si6O2Se18Li1 | 23.446 | 9 | −414.01536 | −0.001 | 0.0095 |
| VASP | r2scan+rvv10 | 600 | Ti4Si6O2Se18Li1 | 23.223 | 9 | −413.93800 | −0.022 | 0.3565 |
| VASP | r2scan+rvv10 (spin) | 600 | Ti4Si6O2Se18Li1 | 23.223 | 9 | −414.03547 | 0.050 | 0.4141 |
| VASP | r2scan+rvv10 (spin) | 600 | Ti4Si6O2Se18Li1 | 23.263 | 9 | −414.09430 | 0.008 | 0.0137 |
| VASP | r2scan+rvv10 (spin) | 600 | Ti4Si6O2Se18Li1 | 23.250 | 9 | −414.09360 | 0.004 | 0.0086 |
| VASP | r2scan+rvv10 (spin) | 600 | Ti4Si6O2Se18Li1 | 23.250 | 14 | −414.08925 | 0.058 | 0.0317 |
| VASP | r2scan+rvv10 | 600 | Ti4Si6O2Se18 | 23.817 | 9 | −408.29721 | −0.005 | 0.0055 |
| VASP | r2scan+rvv10 | 600 | Ti4Si6O2Se18 | 23.817 | 14 | −408.29465 | 0.043 | 0.0078 |
| VASP | r2scan+rvv10 (spin) | 600 | Ti4Si6O2Se18 | 23.807 | 9 | −408.29722 | 0.028 | 0.0089 |
| VASP | r2scan+rvv10 (spin) | 600 | Ti4Si6O2Se18 | 23.806 | 9 | −408.29707 | 0.022 | 0.0107 |
| VASP | r2scan+rvv10 | 600 | Ti4Si6O2Se18 | 23.807 | 14 | −408.29452 | 0.063 | 0.0151 |
